# A pull to the peak of the stress for F1-1: CrGaS3O12

Its self-consistent runs, the preliminary ones and those for corrections included. Energies and band edges depend on the cutoff and k-points, and different programs and functionals share no zero. A gap that is reported also takes in k-points off these meshes
| Program | Functional | Cutoff (eV) | Cell | Å³/atom | k-points | Energy (eV) | Band edges on its mesh (eV) | Pressure (GPa) | Largest force (eV/Å) |
| --- | --- | --- | --- | --- | --- | --- | --- | --- | --- |
| Our DFT code | r2scan+rvv10 (spin) | 500 | Ga2Cr2S6O24 | 12.081 | 6 | −33407.06605 | 4.0889 7.4656 | 0.458 | 0.1988 |
| Our DFT code | r2scan+rvv10 (spin) | 500 | Ga2Cr2S6O24 | 12.091 | 6 | −33407.07170 | 4.0833 7.4558 | −0.010 | 0.0094 |
| Our DFT code | r2scan+rvv10 (spin) | 500 | Ga2Cr2S6O24 | 12.091 | 19 | −33407.07181 | 4.0821 7.4392 | −0.010 | 0.0095 |
| Our DFT code | r2scan+rvv10 (spin) | 500 | Ga2Cr2S6O24 | 12.144 | 26 | −33407.05472 | 4.0127 7.3137 | −0.312 | 0.0006 |
| Our DFT code | r2scan+rvv10 (spin) | 500 | Ga2Cr2S6O24 | 12.266 | 26 | −33407.04169 | 3.8675 7.1479 | −0.950 | 0.0010 |
| Our DFT code | r2scan+rvv10 (spin) | 500 | Ga2Cr2S6O24 | 12.266 | 26 | −33407.04004 | 3.8684 7.1489 | −0.974 | 0.0006 |
| Our DFT code | r2scan+rvv10 (spin) | 500 | Ga2Cr2S6O24 | 12.143 | 26 | −33407.04522 | 4.0118 7.3132 | −0.297 | 0.0009 |
| Our DFT code | r2scan+rvv10 (spin) | 500 | Ga2Cr2S6O24 | 12.143 | 26 | −33407.04699 | 4.0129 7.3206 | −0.264 | 0.0009 |
| Our DFT code | r2scan+rvv10 (spin) | 500 | Ga2Cr2S6O24 | 12.143 | 26 | −33407.04786 | 4.0118 7.3258 | −0.342 | 0.0009 |
| Our DFT code | r2scan+rvv10 (spin) | 500 | Ga2Cr2S6O24 | 12.165 | 26 | −33407.05551 | 3.9872 7.2886 | −0.424 | 0.0019 |
| Our DFT code | r2scan+rvv10 (spin) | 500 | Ga2Cr2S6O24 | 12.380 | 26 | −33406.81550 | 3.7158 6.8483 | −1.727 | 0.0013 |
| Our DFT code | r2scan+rvv10 (spin) | 500 | Ga2Cr2S6O24 | 12.374 | 26 | −33406.81610 | 3.7221 6.8546 | −1.689 | 0.0023 |
| Our DFT code | r2scan+rvv10 (spin) | 500 | Ga2Cr2S6O24 | 12.641 | 26 | −33406.07444 | 3.4241 6.3034 | −3.031 | 0.0104 |
| Our DFT code | r2scan+rvv10 (spin) | 500 | Ga2Cr2S6O24 | 12.671 | 26 | −33406.07575 | 3.3880 6.2624 | −3.184 | 0.0114 |
| Our DFT code | r2scan+rvv10 (spin) | 500 | Ga2Cr2S6O24 | 12.955 | 26 | −33405.20608 | 3.2263 6.1134 | −1.895 | 0.0082 |
| Our DFT code | r2scan+rvv10 (spin) | 500 | Ga2Cr2S6O24 | 13.044 | 26 | −33405.29888 | 3.1815 6.1405 | −1.798 | 0.0088 |
| Our DFT code | r2scan+rvv10 (spin) | 500 | Ga2Cr2S6O24 | 13.139 | 26 | −33405.33712 | 3.1237 6.1428 | −1.745 | 0.0086 |
| Our DFT code | r2scan+rvv10 (spin) | 500 | Ga2Cr2S6O24 | 13.157 | 26 | −33405.33850 | 3.1070 6.1290 | −1.787 | 0.0114 |
| Our DFT code | r2scan+rvv10 (spin) | 500 | Ga2Cr2S6O24 | 12.524 | 26 | −33406.50090 | 3.5458 6.5500 | −2.505 | 0.0041 |
| Our DFT code | r2scan+rvv10 (spin) | 500 | Ga2Cr2S6O24 | 12.815 | 26 | −33405.58668 | 3.2822 6.1672 | −2.663 | 0.0054 |
| Our DFT code | r2scan+rvv10 (spin) | 500 | Ga2Cr2S6O24 | 12.858 | 26 | −33405.60744 | 3.2784 6.2120 | −2.456 | 0.0083 |
| Our DFT code | r2scan+rvv10 (spin) | 500 | Ga2Cr2S6O24 | 12.905 | 26 | −33405.62060 | 3.2750 6.2641 | −2.209 | 0.0106 |
| Our DFT code | r2scan+rvv10 (spin) | 500 | Ga2Cr2S6O24 | 12.907 | 26 | −33405.62089 | 3.2727 6.2637 | −2.221 | 0.0086 |
| Our DFT code | r2scan+rvv10 (spin) | 500 | Ga2Cr2S6O24 | 12.598 | 26 | −33406.30076 | 3.4656 6.4049 | −2.846 | 0.0029 |
| Our DFT code | r2scan+rvv10 (spin) | 500 | Ga2Cr2S6O24 | 12.743 | 26 | −33405.83019 | 3.3155 6.1369 | −3.344 | 0.0079 |
| Our DFT code | r2scan+rvv10 (spin) | 500 | Ga2Cr2S6O24 | 12.756 | 26 | −33405.83043 | 3.3002 6.1215 | −3.415 | 0.0075 |
